# Band alignment by G₀W₀ for S4: Ba5Mg4Br18

Its self-consistent runs, the preliminary ones and those for corrections included. Energies and band edges depend on the cutoff and k-points, and different programs and functionals share no zero. A gap that is reported also takes in k-points off these meshes
| Program | Functional | Cutoff (eV) | Cell | Å³/atom | k-points | Energy (eV) | Band edges on its mesh (eV) | Pressure (GPa) | Largest force (eV/Å) |
| --- | --- | --- | --- | --- | --- | --- | --- | --- | --- |
| Our DFT code | r2scan+rvv10 | 500 | Ba5Mg4Br18 | 30.405 | 10 | −87819.67247 | 3.5287 8.3615 | −0.001 | 0.0290 |
| Our DFT code | r2scan+rvv10 | 500 | Ba5Mg4Br18 | 30.405 | 26 | −87819.67259 | 3.5287 8.3615 | −0.001 | 0.0290 |
| Our DFT code | r2scan+rvv10 | 500 | Ba5Mg4Br18 | 30.405 | 10 | −87819.67247 | 3.5287 8.3615 |  |  |
| Our DFT code | r2scan+rvv10 | 500 | Br36Mg8Ba10 | 57.142 | 4 | −175635.65650 | −1.4730 3.3432 | −0.043 | 0.3846 |
| Our DFT code | r2scan+rvv10 | 500 | Br36Mg8Ba10 | 57.142 | 5 | −175635.64857 | −1.4777 3.3437 | −0.043 | 0.3846 |
| Our DFT code | r2scan+rvv10 | 500 | Ba5Mg4Br18 | 30.405 | 14 | −87819.67257 | 3.5287 8.3615 | −0.001 | 0.0290 |
| Our DFT code | r2scan+rvv10 | 500 | Br54Ba15Mg12 | 52.511 | 4 | −263453.44776 | −0.0811 3.7752 | −0.259 | 0.7702 |
| Our DFT code | r2scan+rvv10 | 500 | Ba5Mg4Br18 | 30.405 | 14 | −87819.67256 | 3.5287 8.3615 | −0.001 | 0.0290 |
| Our DFT code | r2scan+rvv10 | 500 | Br36Ba10Mg8 | 63.563 | 4 | −175634.97027 | −1.7750 2.8087 | −0.150 | 0.4168 |
| Our DFT code | r2scan+rvv10 | 500 | Br36Ba10Mg8 | 63.563 | 4 | −175634.97139 | −1.7782 2.8087 | −0.150 | 0.4171 |
| Our DFT code | r2scan+rvv10 | 500 | Br54Mg12Ba15 | 51.717 | 4 | −263451.60729 | 0.2421 2.6475 | −0.303 | 1.9174 |
| Our DFT code | r2scan+rvv10 | 500 | Ba5Mg4Br18 | 30.405 | 14 | −87819.67253 | 3.5287 8.3615 | −0.001 | 0.0290 |
| Our DFT code | r2scan+rvv10 | 500 | Br36Mg8Ba10 | 62.374 | 4 | −175634.71588 | −1.5964 3.0427 | −0.154 | 0.3647 |
| Our DFT code | r2scan+rvv10 | 500 | Br36Mg8Ba10 | 62.374 | 4 | −175634.71731 | −1.5995 3.0426 | −0.154 | 0.3648 |
| Our DFT code | r2scan+rvv10 | 500 | Mg12Br54Ba15 | 46.956 | 5 | −263453.25673 | 0.4900 3.6315 | −0.297 | 1.7512 |
| Our DFT code | r2scan+rvv10 | 500 | Mg8Br36Ba10 | 55.232 | 4 | −175635.60572 | −0.9939 3.6168 | −0.140 | 0.3935 |
| Our DFT code | r2scan+rvv10 | 500 | Mg8Br36Ba10 | 55.232 | 5 | −175635.60863 | −0.9941 3.6167 | −0.140 | 0.3938 |
| Our DFT code | r2scan+rvv10 | 500 | Br54Mg12Ba15 | 48.229 | 4 | −263455.50322 | −0.4051 4.3784 | −0.055 | 0.1096 |
| Our DFT code | r2scan+rvv10 | 500 | Br54Mg12Ba15 | 48.229 | 5 | −263455.49475 | −0.4095 4.3787 | −0.055 | 0.1095 |
| Our DFT code | r2scan+rvv10 | 500 | Ba5Mg4Br18 | 30.405 | 7 | −87819.67210 | 3.5287 8.3615 | −0.001 | 0.0290 |
| VASP | r2scan+rvv10 | 600 | Ba5Mg4Br18 | 30.405 | 10 | −445.97001 |  | 0.008 | 0.0060 |
